# A search for the whole electrode reaction for S41: Zr5Se4Xe12N24Cl12

Its self-consistent runs, the preliminary ones and those for corrections included. Energies and band edges depend on the cutoff and k-points, and different programs and functionals share no zero
| Program | Functional | Cutoff (eV) | Cell | Å³/atom | k-points | Energy (eV) | Pressure (GPa) | Largest force (eV/Å) |
| --- | --- | --- | --- | --- | --- | --- | --- | --- |
| VASP | r2scan+rvv10 (spin) | 500 | N4 | 22.291 | 15 | −36.05273 |  | 0.8849 |
| VASP | r2scan+rvv10 | 600 | N4 | 20.298 | 9 | −36.10098 | 0.019 | 0.0264 |
| VASP | r2scan+rvv10 | 600 | N4 | 20.013 | 9 | −36.10137 | 0.050 | 0.0315 |
| VASP | r2scan+rvv10 | 600 | N4 | 20.013 | 39 | −36.10162 | −0.013 | 0.0309 |
| VASP | r2scan+rvv10 (spin) | 500 | Xe4 | 72.610 | 8 | −93.58586 |  | 0.0000 |
| VASP | r2scan+rvv10 | 600 | Xe4 | 57.810 | 4 | −93.69033 | −0.002 | 0.0000 |
| VASP | r2scan+rvv10 | 600 | Xe4 | 57.743 | 8 | −93.69119 | −0.000 | 0.0000 |
| VASP | r2scan+rvv10 | 600 | Xe4 | 57.743 | 16 | −93.69341 | −0.006 | 0.0000 |
| VASP | r2scan+rvv10 (spin) | 500 | Zr2Cl8 | 30.269 | 8 | −115.90054 |  | 0.0500 |
| VASP | r2scan+rvv10 | 600 | Zr2Cl8 | 27.317 | 7 | −116.04736 | −0.032 | 0.0088 |
| VASP | r2scan+rvv10 | 600 | Zr2Cl8 | 27.317 | 26 | −116.05313 | 0.021 | 0.0055 |
| VASP | r2scan+rvv10 (spin) | 500 | Zr2N2Cl2 | 18.185 | 10 | −91.16374 |  | 0.0643 |
| VASP | r2scan+rvv10 | 600 | Zr2N2Cl2 | 17.309 | 8 | −91.23285 | −0.035 | 0.0030 |
| VASP | r2scan+rvv10 | 600 | Zr2N2Cl2 | 17.309 | 35 | −91.23479 | 0.057 | 0.0032 |
| VASP | r2scan+rvv10 (spin) | 500 | Li2Se1 | 17.959 | 10 | −26.54861 |  | 0.0000 |
| VASP | r2scan+rvv10 | 600 | Li2Se1 | 17.710 | 8 | −26.54874 | −0.004 | 0.0000 |
| VASP | r2scan+rvv10 | 600 | Li2Se1 | 17.710 | 20 | −26.55889 | −0.231 | 0.0000 |
| VASP | r2scan+rvv10 (spin) | 500 | Li4N1Cl1 | 12.654 | 10 | −37.12043 |  | 0.1689 |
| VASP | r2scan+rvv10 | 600 | Li4N1Cl1 | 12.347 | 8 | −37.14757 | −0.009 | 0.0086 |
| VASP | r2scan+rvv10 | 600 | Li4N1Cl1 | 12.347 | 35 | −37.14848 | 0.029 | 0.0075 |
| VASP | r2scan+rvv10 (spin) | 500 | Li16Se2N4 | 11.078 | 6 | −145.24290 |  | 0.1054 |
| VASP | r2scan+rvv10 | 600 | Li16Se2N4 | 11.012 | 5 | −145.32435 | 0.009 | 0.0283 |
| VASP | r2scan+rvv10 | 600 | Li16Se2N4 | 11.012 | 12 | −145.31682 | 0.074 | 0.0313 |
| VASP | r2scan+rvv10 (spin) | 500 | Li2Zr1N2 | 10.115 | 24 | −57.17226 |  | 0.0682 |
| VASP | r2scan+rvv10 | 600 | Li2Zr1N2 | 10.060 | 12 | −57.19124 | 0.062 | 0.0067 |
| VASP | r2scan+rvv10 | 600 | Li2Zr1N2 | 10.060 | 54 | −57.20592 | 0.023 | 0.0096 |
